# A search under pressure: Yb4Pb3Se3N12

DFT here is VASP in r²SCAN+rVV10.

PbSe at 5 GPa, as DFT relaxed it:
Cmcm; a 4.155, b 11.425, c 4.349, α 90.0, β 90.0, γ 90.0
Pb 4c 0.000 0.878 0.750
Se 4c 0.000 0.635 0.750
Pb has 7 neighbours at 2.78–3.53 Å (uncounted ones from 3.60); Se has 5 neighbours at 2.78–3.01 Å.

VASP's OSZICAR for PbSe at 5 GPa, and the stress from its OUTCAR, to which the script adds a correction for the finite basis (the Pulay stress):
       N       E                     dE             d eps       ncg     rms          rms(c)
DAV:   1    -0.141868586932E+03   -0.14187E+03   -0.68144E-01  4440   0.786E+00    0.706E-01
DAV:   2    -0.141851668525E+03    0.16918E-01   -0.58980E-02  5256   0.189E+00    0.319E-01
DAV:   3    -0.141850663866E+03    0.10047E-02   -0.16933E-02  4872   0.754E-01    0.108E-01
DAV:   4    -0.141850922993E+03   -0.25913E-03   -0.16740E-03  5168   0.289E-01    0.709E-02
DAV:   5    -0.141851025249E+03   -0.10226E-03   -0.19684E-04  4584   0.146E-01    0.110E-02
DAV:   6    -0.141851024163E+03    0.10860E-05   -0.18280E-05  4712   0.692E-02    0.538E-03
DAV:   7    -0.141851023980E+03    0.18296E-06   -0.18729E-06  3704   0.118E-02
   1 F= -.14185102E+03 E0= -.14185102E+03  d E =-.360959E-39
  in kB      48.39573    53.07607    48.62181     0.00000     0.00000     0.00000
  external pressure =       50.03 kB  Pullay stress =        0.00 kB

N at 5 GPa, as DFT relaxed it:
R-3c; a 8.154, b 8.154, c 11.344, α 90.0, β 90.0, γ 120.0
N 36f 0.125 0.727 0.947
N 12c 0.333 0.667 0.118
N–N contacts of 1.09–1.10 Å.

VASP's OSZICAR for N at 5 GPa, and the stress from its OUTCAR, to which the script adds a correction for the finite basis (the Pulay stress):
       N       E                     dE             d eps       ncg     rms          rms(c)
DAV:   1    -0.143406109708E+03   -0.14341E+03   -0.27795E+00  4728   0.216E+01    0.129E+00
DAV:   2    -0.143396600623E+03    0.95091E-02   -0.83378E-02  5096   0.189E+00    0.693E-01
DAV:   3    -0.143395192788E+03    0.14078E-02   -0.15559E-02  6006   0.915E-01    0.142E-01
DAV:   4    -0.143395241263E+03   -0.48475E-04   -0.38475E-04  5824   0.154E-01    0.530E-02
DAV:   5    -0.143395248009E+03   -0.67461E-05   -0.54653E-05  5192   0.417E-02    0.687E-03
DAV:   6    -0.143395247656E+03    0.35230E-06   -0.19258E-06  2432   0.150E-02
   1 F= -.14339525E+03 E0= -.14339525E+03  d E =-.247035E-12
  in kB      45.75533    45.75533    46.10414     0.00000     0.00000     0.00000
  external pressure =       45.87 kB  Pullay stress =        0.00 kB
